# Phonons of S87 in DFT: NiH2BrN

Calculated with VASP (r²SCAN+rVV10) and phonopy.

## The displacements

| Run | Atom | Displacement (Å) | Energy above the undisplaced cell (meV) | Restoring force over displacement (eV/Å²) | Electronic steps |
| --- | --- | --- | --- | --- | --- |
| 1 | H 1 | −0.0105 −0.0135 −0.0104 | 6.44 | 32.263 | 26 |
| 2 | H 1 | 0.0105 0.0135 −0.0104 | 1.31 | 6.342 | 26 |
| 3 | N 33 | −0.0105 −0.0135 −0.0104 | 8.42 | 41.826 | 21 |
| 4 | Ni 49 | −0.0105 −0.0135 −0.0104 | 3.06 | 14.795 | 22 |
| 5 | Ni 49 | 0.0105 0.0135 −0.0104 | 1.13 | 4.948 | 22 |
| 6 | Br 65 | −0.0105 −0.0135 −0.0104 | 0.86 | 3.485 | 26 |
| 7 | H 1 | 0.0105 0.0135 0.0104 | 6.09 | 29.495 | 26 |
| 8 | H 1 | −0.0105 −0.0135 0.0104 | 1.33 | 5.986 | 26 |
| 9 | N 33 | 0.0105 0.0135 0.0104 | 9.04 | 44.712 | 21 |
| 10 | Br 65 | 0.0105 0.0135 0.0104 | 0.72 | 3.547 | 22 |
| 11 | Ni 49 | 0.0105 0.0135 0.0104 | 3.07 | 14.809 | 22 |
| 12 | Ni 49 | −0.0105 −0.0135 0.0104 | 1.14 | 4.937 | 26 |

## The run that the report quotes

```
DAV:  15    -0.689492448383E+03   -0.42923E-02   -0.10804E-02 19600   0.129E+00    0.201E-01
DAV:  16    -0.689493809767E+03   -0.13614E-02   -0.37744E-03 21656   0.548E-01    0.115E-01
DAV:  17    -0.689493934070E+03   -0.12430E-03   -0.74286E-04 21200   0.396E-01    0.466E-02
DAV:  18    -0.689493935486E+03   -0.14163E-05   -0.27104E-04 21000   0.145E-01    0.291E-02
DAV:  19    -0.689493903171E+03    0.32315E-04   -0.11698E-05 12776   0.854E-02    0.192E-02
DAV:  20    -0.689493865852E+03    0.37320E-04   -0.11173E-05 11504   0.643E-02    0.105E-02
DAV:  21    -0.689493867835E+03   -0.19835E-05   -0.71704E-06  9608   0.463E-02
   1 F= -.68949387E+03 E0= -.68949386E+03  d E =-.199412E-04  mag=    31.9996
```

```
  FREE ENERGIE OF THE ION-ELECTRON SYSTEM (eV)
  ---------------------------------------------------
  free  energy   TOTEN  =      -689.49386784 eV

  energy  without entropy=     -689.49384789  energy(sigma->0) =     -689.49385786
 POSITION                                       TOTAL-FORCE (eV/Angst)
 -----------------------------------------------------------------------------------
      1.46048      0.80091     -6.77600         0.013458      0.542320      0.457890
      7.30242     -2.96088     -0.98233        -0.000100      0.000552     -0.002094
      7.30242      0.80091     -0.98233         0.000007      0.000606     -0.001825
      1.46048     -2.96088     -6.77600         0.000428      0.000366     -0.000346
      1.46048      0.80091     -0.98233        -0.000033      0.000796     -0.001801
      1.46048    -10.48444     -0.98233        -0.000448      0.000526     -0.001621
      1.46048     -6.72266     -0.98233        -0.000210      0.000718     -0.002109
      1.46048     -2.96088     -0.98233         0.000116      0.000638     -0.002799
     -1.46048     -4.56269     -4.81133        -0.000092     -0.000621      0.002035
      4.38145     -8.32447      0.98233         0.000070     -0.000671      0.002200
      4.38145     -4.56269      0.98233         0.000094     -0.000687      0.001934
     -1.46048     -8.32447     -4.81133         0.002426     -0.000091      0.000556
      4.38145      2.96088     -4.81133        -0.000070     -0.000811      0.001696
      4.38145     -8.32447     -4.81133        -0.000791     -0.001003      0.001270
      4.38145     -4.56269     -4.81133         0.000133     -0.000459      0.001850
      4.38145     -0.80091     -4.81133        -0.000670     -0.000179      0.001697
     -1.46048     -6.72266     -4.81133        -0.001180      0.000681      0.002001
     -1.46048     -2.96088     -4.81133         0.000088      0.000523      0.002165
      4.38145     -6.72266      0.98233         0.000105      0.000737      0.001997
      4.38145     -2.96088      0.98233         0.000287      0.000761      0.001822
      4.38145      0.80091     -4.81133        -0.000693      0.000248      0.001478
      4.38145      4.56269     -4.81133        -0.000190      0.000541      0.001640
      4.38145     -6.72266     -4.81133         0.002754      0.001577      0.002675
      4.38145     -2.96088     -4.81133        -0.000088      0.000698      0.001936
      7.30242     -4.56269     -0.98233         0.000442      0.000129     -0.002246
      7.30242     -0.80091     -0.98233         0.000010     -0.000696     -0.001955
      1.46048     -4.56269     -6.77600        -0.000117     -0.000408     -0.001571
      1.46048     -0.80091     -6.77600         0.021848      0.196391     -0.071370
      1.46048    -12.08625     -0.98233         0.000064     -0.000664     -0.001784
      1.46048     -8.32447     -0.98233        -0.000222     -0.000673     -0.001930
      1.46048     -4.56269     -0.98233        -0.000436     -0.000728     -0.002118
      1.46048     -0.80091     -0.98233        -0.000051     -0.000412     -0.002403
      1.47096      0.01350     -7.39279        -0.162647     -0.808406     -0.512044
      7.30242     -3.76178     -1.60951        -0.000645     -0.000558     -0.004209
      7.30242      0.00000     -1.60951         0.000290      0.000126     -0.004777
      1.46048     -3.76178     -7.40318        -0.000758      0.000846     -0.006206
      1.46048      0.00000     -1.60951        -0.000232     -0.000242     -0.004218
      1.46048    -11.28535     -1.60951         0.000977      0.000939     -0.004714
      1.46048     -7.52356     -1.60951         0.000806     -0.000265     -0.005380
      1.46048     -3.76178     -1.60951         0.001152      0.000112     -0.003909
     -1.46048     -7.52356     -4.18415        -0.005793     -0.009181      0.001211
     -1.46048     -3.76178     -4.18415        -0.000048      0.000247      0.004044
      4.38145     -7.52356      1.60951        -0.000395     -0.000017      0.004846
      4.38145     -3.76178      1.60951        -0.000698      0.000087      0.004481
      4.38145      0.00000     -4.18415         0.001072      0.000050      0.005749
      4.38145      3.76178     -4.18415         0.000906      0.000624      0.005396
      4.38145     -7.52356     -4.18415        -0.000585     -0.008978      0.005879
      4.38145     -3.76178     -4.18415         0.000029     -0.000270      0.005253
      0.00000      0.00000     -8.69050         0.106076      0.032136      0.085340
      5.84194     -3.76178     -2.89683         0.000463      0.000104     -0.000020
      5.84194      0.00000     -2.89683        -0.000496     -0.000350     -0.000752
      5.84194      3.76178     -2.89683        -0.000836     -0.002610     -0.000234
      0.00000      0.00000     -2.89683         0.000540      0.000007     -0.000355
      5.84194     -3.76178      2.89683         0.000399     -0.000351      0.000118
      0.00000     -7.52356     -2.89683        -0.002338      0.000756      0.001718
      0.00000     -3.76178     -2.89683        -0.000567     -0.001216      0.001240
     -2.92097     -7.52356     -2.89683         0.012960      0.032263      0.020352
     -2.92097     -3.76178     -2.89683         0.000522     -0.001334      0.000644
      2.92097     -7.52356      2.89683         0.000370     -0.000419      0.000413
      2.92097     -3.76178      2.89683         0.001833     -0.001190      0.000479
      2.92097      0.00000     -2.89683        -0.000382     -0.000051     -0.001722
      2.92097      3.76178     -2.89683        -0.001852     -0.002341     -0.001420
      2.92097     -7.52356     -2.89683        -0.001626      0.000830      0.000254
      2.92097     -3.76178     -2.89683        -0.000751      0.000849     -0.000162
      1.46048      1.88089    -10.00890        -0.002346      0.000570      0.005083
      7.30242     -1.88089     -4.21523        -0.000082      0.000377      0.010269
      7.30242      1.88089     -4.21523         0.000002      0.000808      0.009858
      1.46048     -1.88089    -10.00890        -0.002368      0.014013      0.029023
      1.46048      1.88089     -4.21523        -0.000552      0.002216      0.013532
      1.46048     -9.40446     -4.21523         0.000446      0.000609      0.010129
      1.46048     -5.64267     -4.21523         0.000653     -0.000496      0.009842
      1.46048     -1.88089     -4.21523        -0.000348     -0.001266      0.011553
     -1.46048     -5.64267     -1.57843         0.009452      0.006689     -0.012591
     -1.46048     -1.88089     -1.57843        -0.000090      0.000348     -0.009673
      4.38145     -5.64267      4.21523        -0.000401     -0.000221     -0.010114
     -1.46048     -9.40446     -1.57843         0.000350     -0.001814     -0.011502
      4.38145      1.88089     -1.57843         0.000482      0.000761     -0.010069
     -1.46048     -1.88089     -7.37210         0.009418      0.007311     -0.010384
      4.38145     -5.64267     -1.57843         0.000727     -0.002328     -0.011508
      4.38145     -1.88089     -1.57843        -0.000031     -0.000477     -0.009612
 -----------------------------------------------------------------------------------
    total drift:                                0.000394      0.000038      0.000561
```

## Frequencies at the wave vectors that the supercell holds, in THz

(0.250, 0.500, 0.000): 1.26 1.79 2.09 2.22 2.41 2.85 3.34 3.63 4.02 4.05 4.16 6.10 6.52 7.37 14.11 14.29 16.31 17.05 17.59 18.92 22.49 23.32 24.86 25.89 47.19 47.23 102.93 102.96 104.89 104.90

(0.000, 0.500, 0.500): 1.59 1.59 2.28 2.28 2.97 2.97 3.00 3.00 4.42 4.42 4.65 4.65 5.16 5.16 14.72 14.72 16.73 16.73 16.90 16.90 22.30 22.30 26.02 26.02 48.20 48.20 103.06 103.06 104.75 104.75

(0.250, 0.000, 0.500): 2.02 2.02 2.26 2.26 2.61 2.61 3.47 3.47 4.36 4.36 4.44 4.44 6.81 6.81 14.64 14.64 16.54 16.54 17.75 17.75 23.08 23.08 25.62 25.62 47.16 47.16 102.94 102.94 104.88 104.88

(0.500, 0.000, 0.000): 2.03 2.56 2.57 2.65 3.01 3.03 3.07 3.58 3.90 4.04 4.44 6.20 7.25 8.75 14.05 14.25 16.12 17.14 17.99 19.17 22.89 24.42 24.71 25.00 46.11 46.29 102.83 102.86 105.00 105.00

(0.500, 0.500, 0.500): 2.11 2.11 2.64 2.64 2.99 2.99 3.51 3.51 3.82 3.82 4.29 4.29 8.02 8.02 14.41 14.41 16.58 16.58 18.72 18.72 24.42 24.42 24.90 24.90 46.25 46.25 102.84 102.84 105.01 105.01

Further known sources of error: the electrons' incomplete convergence.
